# A molecule's splitting by DFT for F1-1: CoRe6Au

Its self-consistent runs, the preliminary ones and those for corrections included. Energies and band edges depend on the cutoff and k-points, and different programs and functionals share no zero. A gap that is reported also takes in k-points off these meshes
| Program | Functional | Cutoff (eV) | Cell | Å³/atom | k-points | Energy (eV) | Band edges on its mesh (eV) | Pressure (GPa) | Largest force (eV/Å) |
| --- | --- | --- | --- | --- | --- | --- | --- | --- | --- |
| Our DFT code | r2scan | 500 | Re12Co2Au2 | 14.180 | 16 | −167158.72642 |  | 2.413 | 0.0565 |
| Our DFT code | r2scan | 500 | Re12Co2Au2 | 14.286 | 42 | −167158.78756 |  | 0.018 | 0.0060 |
| Our DFT code | r2scan | 500 | Re12Co2Au2 | 14.286 | 80 | −167158.78205 |  | 0.053 | 0.0338 |
| Our DFT code | r2scan | 500 | Au2Re12Co2 | 33.729 | 20 | −167151.96943 |  | −1.978 | 0.0169 |
| Our DFT code | r2scan | 500 | C1O2 | 650.000 | 1 | −1387.52036 | −9.2875 −0.2820 | 0.000 | 0.0002 |
| Our DFT code | r2scan | 500 | Au4Re24Co4C1O2 | 30.838 | 10 | −335691.66776 |  | −2.052 | 0.7953 |
| Our DFT code | r2scan | 500 | Au4Re24Co4 | 33.729 | 7 | −334303.96517 |  | −1.988 | 0.0489 |
| Our DFT code | r2scan | 500 | Au4Re24Co4C1O2 | 30.838 | 10 | −335691.35397 |  | −1.665 | 0.7150 |
| Our DFT code | r2scan | 500 | Au4Re24Co4C1O2 | 30.838 | 10 | −335691.08592 |  | −1.578 | 0.6595 |
| Our DFT code | r2scan | 500 | Au4Re24Co4C1O2 | 30.838 | 10 | −335691.16481 |  | −1.612 | 0.7307 |
| Our DFT code | r2scan | 500 | Au4Re24Co4C1O2 | 30.838 | 10 | −335691.44071 |  | −1.577 | 0.8494 |
| Our DFT code | r2scan | 500 | Au4Re24Co4C1O2 | 30.838 | 10 | −335691.55201 |  | −1.342 | 1.2359 |
| Our DFT code | r2scan | 500 | Au4Re24Co4C1O2 | 30.838 | 10 | −335691.76167 |  | −1.525 | 0.3021 |
| Our DFT code | r2scan | 500 | Au4Re24Co4C1O2 | 30.838 | 10 | −335691.75705 |  | −1.592 | 0.5815 |
| Our DFT code | r2scan | 500 | Au4Re24Co4C1O2 | 30.838 | 10 | −335691.74952 |  | −1.423 | 0.1716 |
| Our DFT code | r2scan | 500 | Au4Re24Co4C1O2 | 30.838 | 10 | −335691.71609 |  | −1.415 | 0.2361 |
| Our DFT code | r2scan | 500 | Au4Re24Co4C1O2 | 30.838 | 10 | −335691.71080 |  | −1.529 | 0.3003 |
| Our DFT code | r2scan | 500 | Au4Re24Co4C1O2 | 30.838 | 10 | −335691.68110 |  | −1.399 | 0.9469 |
| Our DFT code | r2scan | 500 | Au4Re24Co4C1O2 | 30.838 | 10 | −335691.68558 |  | −1.413 | 0.3378 |
| Our DFT code | r2scan | 500 | Au4Re24Co4C1O2 | 30.838 | 10 | −335691.56188 |  | −2.028 | 0.3655 |
| Our DFT code | r2scan | 500 | Au4Re24Co4C1O2 | 30.838 | 10 | −335691.57111 |  | −2.052 | 0.3346 |
| Our DFT code | r2scan | 500 | Au4Re24Co4C1O2 | 30.838 | 10 | −335691.59569 |  | −2.068 | 0.3979 |
| Our DFT code | r2scan | 500 | Au4Re24Co4C1O2 | 30.838 | 10 | −335691.63276 |  | −2.155 | 0.4250 |
| Our DFT code | r2scan | 500 | Au4Re24Co4C1O2 | 30.838 | 10 | −335691.63611 |  | −2.179 | 0.4447 |
| Our DFT code | r2scan | 500 | Au4Re24Co4C1O2 | 30.838 | 10 | −335691.59398 |  | −1.954 | 0.4594 |
| Our DFT code | r2scan | 500 | Au4Re24Co4C1O2 | 30.838 | 10 | −335691.49021 |  | −1.771 | 0.9448 |
| Our DFT code | r2scan | 500 | Au4Re24Co4C1O2 | 30.838 | 10 | −335691.30801 |  | −2.112 | 0.4375 |
| Our DFT code | r2scan | 500 | Au4Re24Co4C1O2 | 30.838 | 10 | −335691.82617 |  | −2.545 | 0.9487 |
| Our DFT code | r2scan | 500 | Au4Re24Co4C1O2 | 30.838 | 10 | −335692.25471 |  | −2.317 | 1.1914 |
| Our DFT code | r2scan | 500 | Au4Re24Co4C1O2 | 30.838 | 10 | −335692.43197 |  | −1.814 | 0.7221 |
| Our DFT code | r2scan | 500 | Au4Re24Co4C1O2 | 30.838 | 10 | −335691.71928 |  | −2.052 | 0.6340 |
| Our DFT code | r2scan | 500 | Au4Re24Co4C1O2 | 30.838 | 10 | −335691.62884 |  | −1.974 | 0.6191 |
| Our DFT code | r2scan | 500 | Au4Re24Co4C1O2 | 30.838 | 10 | −335691.68243 |  | −2.037 | 0.7621 |
| Our DFT code | r2scan | 500 | Au4Re24Co4C1O2 | 30.838 | 10 | −335691.67977 |  | −1.988 | 0.8632 |
| Our DFT code | r2scan | 500 | Au4Re24Co4C1O2 | 30.838 | 10 | −335692.01243 |  | −1.779 | 1.3653 |
| Our DFT code | r2scan | 500 | Au4Re24Co4C1O2 | 30.838 | 10 | −335691.53460 |  | −1.845 | 1.9617 |
| Our DFT code | r2scan | 500 | Au4Re24Co4C1O2 | 30.838 | 10 | −335691.68197 |  | −1.640 | 0.5427 |
| Our DFT code | r2scan | 500 | Au4Re24Co4C1O2 | 30.838 | 10 | −335691.67166 |  | −1.622 | 0.5976 |
| Our DFT code | r2scan | 500 | Au4Re24Co4C1O2 | 30.838 | 10 | −335691.58905 |  | −1.717 | 1.9679 |
| Our DFT code | r2scan | 500 | Au4Re24Co4C1O2 | 30.838 | 10 | −335691.65880 |  | −1.699 | 1.3958 |
| Our DFT code | r2scan | 500 | Au4Re24Co4C1O2 | 30.838 | 10 | −335691.67593 |  | −1.651 | 1.5460 |
| Our DFT code | r2scan | 500 | Au4Re24Co4C1O2 | 30.838 | 10 | −335691.64307 |  | −1.291 | 3.0418 |
| Our DFT code | r2scan | 500 | Au4Re24Co4C1O2 | 30.838 | 10 | −335691.70226 |  | −1.547 | 0.2712 |
| Our DFT code | r2scan | 500 | Au4Re24Co4C1O2 | 30.838 | 10 | −335691.68776 |  | −1.609 | 0.1882 |
| Our DFT code | r2scan | 500 | Au4Re24Co4C1O2 | 30.838 | 10 | −335691.66135 |  | −1.635 | 0.6652 |
| Our DFT code | r2scan | 500 | Au4Re24Co4C1O2 | 30.838 | 10 | −335691.67481 |  | −1.632 | 0.6723 |
| Our DFT code | r2scan | 500 | Au4Re24Co4C1O2 | 30.838 | 10 | −335691.68071 |  | −1.638 | 0.8639 |
| Our DFT code | r2scan | 500 | Au4Re24Co4C1O2 | 30.838 | 10 | −335691.65191 |  | −1.391 | 2.5175 |
| Our DFT code | r2scan | 500 | Au4Re24Co4C1O2 | 30.838 | 10 | −335691.68948 |  | −1.559 | 0.1096 |
| Our DFT code | r2scan | 500 | Au4Re24Co4C1O2 | 30.838 | 10 | −335691.68373 |  | −1.565 | 0.2848 |
| Our DFT code | r2scan | 500 | Au4Re24Co4C1O2 | 30.838 | 10 | −335691.68754 |  | −1.517 | 0.2534 |
| Our DFT code | r2scan | 500 | Au4Re24Co4C1O2 | 30.838 | 10 | −335691.68922 |  | −1.520 | 0.1647 |
| Our DFT code | r2scan | 500 | Au4Re24Co4C1O2 | 30.838 | 10 | −335691.69026 |  | −1.519 | 0.0928 |
| Our DFT code | r2scan | 500 | Au4Re24Co4C1O2 | 30.838 | 10 | −335691.69121 |  | −1.536 | 0.0773 |
| Our DFT code | r2scan | 500 | Au4Re24Co4C1O2 | 30.838 | 10 | −335691.70143 |  | −1.543 | 0.1639 |
| Our DFT code | r2scan | 500 | Au4Re24Co4C1O2 | 30.838 | 10 | −335691.31787 |  | −2.098 | 1.5829 |
| Our DFT code | r2scan | 500 | Au4Re24Co4C1O2 | 30.838 | 10 | −335691.33091 |  | −1.824 | 1.0255 |
| Our DFT code | r2scan | 500 | Au4Re24Co4C1O2 | 30.838 | 10 | −335691.31884 |  | −1.977 | 2.1053 |
| Our DFT code | r2scan | 500 | Au4Re24Co4C1O2 | 30.838 | 10 | −335691.38919 |  | −1.873 | 0.7250 |
| Our DFT code | r2scan | 500 | Au4Re24Co4C1O2 | 30.838 | 10 | −335691.39715 |  | −1.866 | 0.5577 |
| Our DFT code | r2scan | 500 | Au4Re24Co4C1O2 | 30.838 | 10 | −335691.39030 |  | −1.834 | 0.2665 |
| Our DFT code | r2scan | 500 | Au4Re24Co4C1O2 | 30.838 | 10 | −335691.39291 |  | −1.879 | 0.5042 |
| Our DFT code | r2scan | 500 | Au4Re24Co4C1O2 | 30.838 | 10 | −335691.39735 |  | −1.900 | 0.1218 |
| Our DFT code | r2scan | 500 | Au4Re24Co4C1O2 | 30.838 | 10 | −335691.39845 |  | −1.865 | 0.0715 |
| Our DFT code | r2scan | 500 | Au4Re24Co4C1O2 | 30.838 | 10 | −335691.39967 |  | −1.886 | 0.1869 |
| Our DFT code | r2scan | 500 | Au4Re24Co4C1O2 | 30.838 | 10 | −335691.39997 |  | −1.903 | 0.0587 |
| Our DFT code | r2scan | 500 | Au4Re24Co4C1O2 | 30.838 | 10 | −335691.41236 |  | −1.995 | 0.7250 |
| Our DFT code | r2scan | 500 | Au4Re24Co4C1O2 | 30.838 | 10 | −335691.44786 |  | −1.227 | 0.8574 |
| Our DFT code | r2scan | 500 | Au4Re24Co4C1O2 | 30.838 | 10 | −335691.51790 |  | −1.336 | 0.2460 |
| Our DFT code | r2scan | 500 | Au4Re24Co4C1O2 | 30.838 | 10 | −335691.52625 |  | −1.517 | 0.2642 |
| Our DFT code | r2scan | 500 | Au4Re24Co4C1O2 | 30.838 | 10 | −335691.53051 |  | −1.389 | 0.2053 |
| Our DFT code | r2scan | 500 | Au4Re24Co4C1O2 | 30.838 | 10 | −335691.53137 |  | −1.384 | 0.1429 |
| Our DFT code | r2scan | 500 | Au4Re24Co4C1O2 | 30.838 | 10 | −335691.53219 |  | −1.392 | 0.1111 |
| Our DFT code | r2scan | 500 | Au4Re24Co4C1O2 | 30.838 | 10 | −335691.53282 |  | −1.387 | 0.1165 |
| Our DFT code | r2scan | 500 | Au4Re24Co4C1O2 | 30.838 | 10 | −335691.53337 |  | −1.384 | 0.1156 |
| Our DFT code | r2scan | 500 | Au4Re24Co4C1O2 | 30.838 | 10 | −335691.62308 |  | −1.341 | 1.2881 |
| Our DFT code | r2scan | 500 | Au4Re24Co4C1O2 | 30.838 | 7 | −335692.50031 |  | −1.655 | 0.8441 |
| Our DFT code | r2scan | 500 | Au4Re24Co4C1O2 | 30.838 | 7 | −335692.56994 |  | −1.491 | 0.1427 |
| Our DFT code | r2scan | 500 | Au4Re24Co4C1O2 | 30.838 | 10 | −335692.57033 |  | −1.471 | 0.1445 |
| Our DFT code | r2scan | 500 | Au4Re24Co4C1O2 | 30.838 | 10 | −335692.63556 |  | −1.664 | 0.1635 |
| Our DFT code | r2scan | 500 | Au4Re24Co4C1O2 | 30.838 | 20 | −335691.64499 |  | −1.517 | 0.0700 |
| Our DFT code | r2scan | 500 | Au4Re24Co4 | 33.729 | 13 | −334303.90399 |  | −1.963 | 0.0158 |
| Our DFT code | r2scan | 500 | Au4Re24Co4C1O2 | 30.838 | 20 | −335691.34470 |  | −1.880 | 0.0518 |
| Our DFT code | r2scan | 500 | Au4Re24Co4C1O2 | 30.838 | 20 | −335692.52718 |  | −1.457 | 0.1171 |
| Our DFT code | r2scan | 500 | Au4Re24Co4C1O2 | 30.838 | 20 | −335692.61862 |  | −1.657 | 0.1533 |
